# Band alignment by G₀W₀ for BaBr2: BaCaPb4Br2O5

Its self-consistent runs, the preliminary ones and those for corrections included. Energies and band edges depend on the cutoff and k-points, and different programs and functionals share no zero. A gap that is reported also takes in k-points off these meshes
| Program | Functional | Cutoff (eV) | Cell | Å³/atom | k-points | Energy (eV) | Band edges on its mesh (eV) | Pressure (GPa) | Largest force (eV/Å) |
| --- | --- | --- | --- | --- | --- | --- | --- | --- | --- |
| Our DFT code | r2scan+rvv10 | 500 | Ba4Br8 | 33.655 | 10 | −46211.52987 | 3.8800 8.5458 | −0.073 | 0.0026 |
| Our DFT code | r2scan+rvv10 | 500 | Ba4Br8 | 33.655 | 28 | −46211.53003 | 3.8800 8.5458 | −0.073 | 0.0026 |
| Our DFT code | r2scan+rvv10 | 500 | Ba4Br8 | 33.655 | 10 | −46211.52987 | 3.8800 8.5458 |  |  |
| Our DFT code | r2scan+rvv10 | 500 | Br24Ba12 | 71.972 | 4 | −138630.58453 | −1.7390 2.9841 | −0.107 | 0.0059 |
| Our DFT code | r2scan+rvv10 | 500 | Br24Ba12 | 71.972 | 4 | −138630.57637 | −1.7379 2.9844 | −0.106 | 0.0060 |
| Our DFT code | r2scan+rvv10 | 500 | Ba4Br8 | 33.655 | 16 | −46211.52997 | 3.8800 8.5458 | −0.073 | 0.0026 |
| Our DFT code | r2scan+rvv10 | 500 | Br16Ba8 | 57.759 | 6 | −92421.18947 | −0.4270 4.3888 | 0.028 | 0.0142 |
| Our DFT code | r2scan+rvv10 | 500 | Br16Ba8 | 57.759 | 6 | −92421.18438 | −0.4262 4.3890 | 0.029 | 0.0143 |
| Our DFT code | r2scan+rvv10 | 500 | Ba4Br8 | 33.655 | 12 | −46211.53001 | 3.8800 8.5458 | −0.073 | 0.0026 |
| Our DFT code | r2scan+rvv10 | 500 | Ba12Br24 | 63.956 | 4 | −138630.71943 | −0.9972 3.7982 | −0.163 | 0.0071 |
| Our DFT code | r2scan+rvv10 | 500 | Ba12Br24 | 63.956 | 4 | −138630.70862 | −0.9947 3.7986 | −0.162 | 0.0071 |
| Our DFT code | r2scan+rvv10 | 500 | Br24Ba12 | 75.218 | 3 | −138629.96842 | −1.8048 2.6177 | −0.155 | 0.0161 |
| Our DFT code | r2scan+rvv10 | 500 | Br24Ba12 | 75.218 | 6 | −138629.96007 | −1.8068 2.6180 | −0.154 | 0.0162 |
| Our DFT code | r2scan+rvv10 | 500 | Ba4Br8 | 33.655 | 24 | −46211.53001 | 3.8800 8.5458 | −0.073 | 0.0026 |
| Our DFT code | r2scan+rvv10 | 500 | Br40Ba20 | 56.645 | 4 | −231053.57594 | −0.3223 4.1846 | −0.117 | 0.0817 |
| Our DFT code | r2scan+rvv10 | 500 | Br40Ba20 | 56.645 | 4 | −231053.56580 | −0.3328 4.1848 | −0.116 | 0.0822 |
| VASP | r2scan+rvv10 | 600 | Ba4Br8 | 33.655 | 10 | −244.64339 |  | 0.018 | 0.0034 |
